# Phonons of S1 in DFT: Ta4Se3O19

Calculated with VASP (r²SCAN+rVV10) and phonopy.

## The displacements

| Run | Atom | Displacement (Å) | Energy above the undisplaced cell (meV) | Restoring force over displacement (eV/Å²) | Electronic steps |
| --- | --- | --- | --- | --- | --- |
| 1 | O 1 | 0.0084 −0.0082 0.0162 | 1.83 | 8.189 | 21 |
| 2 | O 1 | 0.0129 −0.0044 −0.0146 | 4.52 | 22.946 | 21 |
| 3 | O 1 | 0.0170 0.0106 −0.0000 | 6.03 | 30.508 | 23 |
| 4 | O 4 | 0.0084 −0.0082 0.0162 | 1.94 | 11.225 | 21 |
| 5 | O 4 | 0.0129 −0.0044 −0.0146 | 2.13 | 12.895 | 21 |
| 6 | O 4 | 0.0170 0.0106 −0.0000 | 0.68 | 7.221 | 23 |
| 7 | O 7 | 0.0084 −0.0082 0.0162 | 1.56 | 6.894 | 21 |
| 8 | O 7 | 0.0129 −0.0044 −0.0146 | 6.48 | 33.288 | 21 |
| 9 | O 7 | 0.0170 0.0106 −0.0000 | 0.80 | 4.693 | 21 |
| 10 | O 10 | 0.0084 −0.0082 0.0162 | 3.95 | 19.428 | 21 |
| 11 | O 10 | 0.0129 −0.0044 −0.0146 | 3.08 | 14.937 | 21 |
| 12 | O 10 | 0.0170 0.0106 −0.0000 | 3.05 | 15.160 | 21 |
| 13 | O 13 | 0.0084 −0.0082 0.0162 | 2.85 | 15.834 | 23 |
| 14 | O 13 | 0.0129 −0.0044 −0.0146 | 2.47 | 12.834 | 21 |
| 15 | O 13 | 0.0170 0.0106 −0.0000 | 0.61 | 7.496 | 23 |
| 16 | O 16 | 0.0084 −0.0082 0.0162 | 5.13 | 23.340 | 23 |
| 17 | O 16 | 0.0129 −0.0044 −0.0146 | 1.13 | 6.241 | 21 |
| 18 | O 16 | 0.0170 0.0106 −0.0000 | 2.06 | 11.016 | 21 |
| 19 | O 19 | 0.0084 −0.0082 0.0162 | 3.02 | 14.657 | 23 |
| 20 | O 19 | 0.0129 −0.0044 −0.0146 | 5.96 | 29.265 | 23 |
| 21 | O 19 | 0.0170 0.0106 −0.0000 | 2.23 | 7.766 | 21 |
| 22 | O 22 | 0.0084 −0.0082 0.0162 | 5.17 | 27.800 | 21 |
| 23 | O 22 | 0.0129 −0.0044 −0.0146 | 1.81 | 7.843 | 21 |
| 24 | O 22 | 0.0170 0.0106 −0.0000 | 2.24 | 11.402 | 21 |
| 25 | O 25 | 0.0084 −0.0082 0.0162 | 1.28 | 8.343 | 22 |
| 26 | O 25 | 0.0129 −0.0044 −0.0146 | 4.91 | 24.768 | 21 |
| 27 | O 25 | 0.0170 0.0106 −0.0000 | 1.19 | 7.853 | 21 |
| 28 | O 28 | 0.0084 −0.0082 0.0162 | 3.54 | 18.437 | 23 |
| 29 | O 28 | 0.0129 −0.0044 −0.0146 | 1.43 | 5.867 | 23 |
| 30 | O 28 | 0.0170 0.0106 −0.0000 | 5.02 | 23.462 | 21 |
| 31 | O 31 | 0.0084 −0.0082 0.0162 | 7.97 | 38.507 | 21 |
| 32 | O 31 | 0.0129 −0.0044 −0.0146 | 1.47 | 7.231 | 21 |
| 33 | O 31 | 0.0170 0.0106 −0.0000 | 1.35 | 5.245 | 21 |
| 34 | O 34 | 0.0084 −0.0082 0.0162 | 0.56 | 2.489 | 21 |
| 35 | O 34 | 0.0129 −0.0044 −0.0146 | 4.01 | 19.906 | 21 |
| 36 | O 34 | 0.0170 0.0106 −0.0000 | 15.70 | 79.099 | 21 |
| 37 | O 37 | 0.0084 −0.0082 0.0162 | 2.26 | 12.125 | 21 |
| 38 | O 37 | 0.0129 −0.0044 −0.0146 | 5.80 | 27.659 | 21 |
| 39 | O 37 | 0.0170 0.0106 −0.0000 | 1.63 | 7.572 | 23 |
| 40 | O 40 | 0.0084 −0.0082 0.0162 | 2.21 | 11.480 | 21 |
| 41 | O 40 | 0.0129 −0.0044 −0.0146 | 2.07 | 7.027 | 21 |
| 42 | O 40 | 0.0170 0.0106 −0.0000 | 6.24 | 27.829 | 21 |
| 43 | O 43 | 0.0084 −0.0082 0.0162 | 0.75 | 4.896 | 21 |
| 44 | O 43 | 0.0129 −0.0044 −0.0146 | 2.91 | 14.841 | 21 |
| 45 | O 43 | 0.0170 0.0106 −0.0000 | 6.45 | 31.774 | 21 |
| 46 | O 46 | 0.0084 −0.0082 0.0162 | 0.16 | 1.086 | 23 |
| 47 | O 46 | 0.0129 −0.0044 −0.0146 | 3.74 | 19.703 | 21 |
| 48 | O 46 | 0.0170 0.0106 −0.0000 | 13.61 | 67.630 | 21 |
| 49 | O 49 | 0.0084 −0.0082 0.0162 | 2.90 | 14.756 | 21 |
| 50 | O 49 | 0.0129 −0.0044 −0.0146 | 4.29 | 20.731 | 21 |
| 51 | O 49 | 0.0170 0.0106 −0.0000 | 3.77 | 19.886 | 21 |
| 52 | O 52 | 0.0084 −0.0082 0.0162 | 2.65 | 11.420 | 21 |
| 53 | O 52 | 0.0129 −0.0044 −0.0146 | 4.94 | 26.623 | 21 |
| 54 | O 52 | 0.0170 0.0106 −0.0000 | 4.03 | 19.020 | 21 |
| 55 | O 55 | 0.0084 −0.0082 0.0162 | 2.51 | 14.385 | 21 |
| 56 | O 55 | 0.0129 −0.0044 −0.0146 | 2.28 | 9.765 | 23 |
| 57 | O 55 | 0.0170 0.0106 −0.0000 | 5.12 | 24.228 | 21 |
| 58 | Se 58 | 0.0084 −0.0082 0.0162 | 7.75 | 35.723 | 21 |
| 59 | Se 58 | 0.0129 −0.0044 −0.0146 | 7.65 | 39.095 | 21 |
| 60 | Se 58 | 0.0170 0.0106 −0.0000 | 7.22 | 36.736 | 23 |
| 61 | Se 61 | 0.0084 −0.0082 0.0162 | 6.31 | 32.795 | 21 |
| 62 | Se 61 | 0.0129 −0.0044 −0.0146 | 7.12 | 35.685 | 21 |
| 63 | Se 61 | 0.0170 0.0106 −0.0000 | 6.86 | 33.859 | 21 |
| 64 | Se 64 | 0.0084 −0.0082 0.0162 | 11.33 | 57.723 | 21 |
| 65 | Se 64 | 0.0129 −0.0044 −0.0146 | 12.08 | 61.644 | 21 |
| 66 | Se 64 | 0.0170 0.0106 −0.0000 | 10.86 | 56.818 | 21 |
| 67 | Ta 67 | 0.0084 −0.0082 0.0162 | 7.33 | 32.348 | 23 |
| 68 | Ta 67 | 0.0129 −0.0044 −0.0146 | 6.33 | 33.113 | 23 |
| 69 | Ta 67 | 0.0170 0.0106 −0.0000 | 7.01 | 32.409 | 23 |
| 70 | Ta 70 | 0.0084 −0.0082 0.0162 | 6.06 | 31.562 | 21 |
| 71 | Ta 70 | 0.0129 −0.0044 −0.0146 | 6.29 | 29.829 | 21 |
| 72 | Ta 70 | 0.0170 0.0106 −0.0000 | 6.28 | 30.324 | 21 |
| 73 | Ta 73 | 0.0084 −0.0082 0.0162 | 5.83 | 30.042 | 23 |
| 74 | Ta 73 | 0.0129 −0.0044 −0.0146 | 6.94 | 33.234 | 21 |
| 75 | Ta 73 | 0.0170 0.0106 −0.0000 | 6.59 | 35.169 | 23 |
| 76 | Ta 76 | 0.0084 −0.0082 0.0162 | 6.53 | 31.594 | 21 |
| 77 | Ta 76 | 0.0129 −0.0044 −0.0146 | 6.97 | 37.160 | 23 |
| 78 | Ta 76 | 0.0170 0.0106 −0.0000 | 7.03 | 34.214 | 21 |
| 79 | O 1 | −0.0084 0.0082 −0.0162 | 1.46 | 8.298 | 23 |
| 80 | O 1 | −0.0129 0.0044 0.0146 | 4.34 | 21.357 | 21 |
| 81 | O 1 | −0.0170 −0.0106 0.0000 | 5.85 | 28.874 | 21 |
| 82 | O 4 | −0.0084 0.0082 −0.0162 | 2.52 | 11.040 | 21 |
| 83 | O 4 | −0.0129 0.0044 0.0146 | 3.01 | 12.806 | 21 |
| 84 | O 4 | −0.0170 −0.0106 0.0000 | 2.24 | 7.327 | 21 |
| 85 | O 7 | −0.0084 0.0082 −0.0162 | 1.22 | 6.998 | 21 |
| 86 | O 7 | −0.0129 0.0044 0.0146 | 7.35 | 35.880 | 23 |
| 87 | O 7 | −0.0170 −0.0106 0.0000 | 1.11 | 4.809 | 21 |
| 88 | O 10 | −0.0084 0.0082 −0.0162 | 3.78 | 19.198 | 23 |
| 89 | O 10 | −0.0129 0.0044 0.0146 | 3.03 | 15.666 | 21 |
| 90 | O 10 | −0.0170 −0.0106 0.0000 | 3.09 | 15.545 | 23 |
| 91 | O 13 | −0.0084 0.0082 −0.0162 | 3.51 | 15.963 | 21 |
| 92 | O 13 | −0.0129 0.0044 0.0146 | 2.65 | 12.767 | 23 |
| 93 | O 13 | −0.0170 −0.0106 0.0000 | 2.39 | 7.438 | 21 |
| 94 | O 16 | −0.0084 0.0082 −0.0162 | 4.27 | 23.645 | 21 |
| 95 | O 16 | −0.0129 0.0044 0.0146 | 1.35 | 6.173 | 21 |
| 96 | O 16 | −0.0170 −0.0106 0.0000 | 2.41 | 11.364 | 21 |
| 97 | O 19 | −0.0084 0.0082 −0.0162 | 2.89 | 14.848 | 23 |
| 98 | O 19 | −0.0129 0.0044 0.0146 | 5.40 | 27.512 | 21 |
| 99 | O 19 | −0.0170 −0.0106 0.0000 | 0.89 | 7.791 | 21 |
| 100 | O 22 | −0.0084 0.0082 −0.0162 | 6.53 | 30.759 | 21 |
| 101 | O 22 | −0.0129 0.0044 0.0146 | 1.34 | 7.879 | 21 |
| 102 | O 22 | −0.0170 −0.0106 0.0000 | 2.40 | 11.850 | 21 |
| 103 | O 25 | −0.0084 0.0082 −0.0162 | 2.07 | 8.427 | 21 |
| 104 | O 25 | −0.0129 0.0044 0.0146 | 5.33 | 26.451 | 22 |
| 105 | O 25 | −0.0170 −0.0106 0.0000 | 1.96 | 7.908 | 21 |
| 106 | O 28 | −0.0084 0.0082 −0.0162 | 3.98 | 19.184 | 21 |
| 107 | O 28 | −0.0129 0.0044 0.0146 | 0.92 | 5.799 | 21 |
| 108 | O 28 | −0.0170 −0.0106 0.0000 | 4.23 | 22.811 | 22 |
| 109 | O 31 | −0.0084 0.0082 −0.0162 | 8.20 | 42.330 | 23 |
| 110 | O 31 | −0.0129 0.0044 0.0146 | 1.46 | 7.425 | 21 |
| 111 | O 31 | −0.0170 −0.0106 0.0000 | 0.71 | 5.087 | 21 |
| 112 | O 34 | −0.0084 0.0082 −0.0162 | 0.42 | 2.404 | 21 |
| 113 | O 34 | −0.0129 0.0044 0.0146 | 3.95 | 19.869 | 21 |
| 114 | O 34 | −0.0170 −0.0106 0.0000 | 13.75 | 68.560 | 24 |
| 115 | O 37 | −0.0084 0.0082 −0.0162 | 2.70 | 12.666 | 23 |
| 116 | O 37 | −0.0129 0.0044 0.0146 | 5.61 | 29.425 | 21 |
| 117 | O 37 | −0.0170 −0.0106 0.0000 | 1.40 | 7.587 | 21 |
| 118 | O 40 | −0.0084 0.0082 −0.0162 | 2.43 | 11.644 | 23 |
| 119 | O 40 | −0.0129 0.0044 0.0146 | 0.73 | 6.948 | 23 |
| 120 | O 40 | −0.0170 −0.0106 0.0000 | 5.17 | 29.211 | 21 |
| 121 | O 43 | −0.0084 0.0082 −0.0162 | 1.16 | 4.666 | 21 |
| 122 | O 43 | −0.0129 0.0044 0.0146 | 2.86 | 14.044 | 21 |
| 123 | O 43 | −0.0170 −0.0106 0.0000 | 6.78 | 34.359 | 23 |
| 124 | O 46 | −0.0084 0.0082 −0.0162 | 0.28 | 1.173 | 21 |
| 125 | O 46 | −0.0129 0.0044 0.0146 | 4.15 | 19.762 | 21 |
| 126 | O 46 | −0.0170 −0.0106 0.0000 | 15.54 | 78.353 | 21 |
| 127 | O 49 | −0.0084 0.0082 −0.0162 | 2.93 | 14.453 | 21 |
| 128 | O 49 | −0.0129 0.0044 0.0146 | 4.19 | 21.656 | 23 |
| 129 | O 49 | −0.0170 −0.0106 0.0000 | 3.98 | 18.854 | 23 |
| 130 | O 52 | −0.0084 0.0082 −0.0162 | 2.01 | 11.921 | 21 |
| 131 | O 52 | −0.0129 0.0044 0.0146 | 5.77 | 26.950 | 23 |
| 132 | O 52 | −0.0170 −0.0106 0.0000 | 3.81 | 20.177 | 21 |
| 133 | O 55 | −0.0084 0.0082 −0.0162 | 3.23 | 14.336 | 23 |
| 134 | O 55 | −0.0129 0.0044 0.0146 | 1.63 | 9.769 | 21 |
| 135 | O 55 | −0.0170 −0.0106 0.0000 | 4.77 | 25.277 | 23 |
| 136 | Se 58 | −0.0084 0.0082 −0.0162 | 5.88 | 32.485 | 21 |
| 137 | Se 58 | −0.0129 0.0044 0.0146 | 7.50 | 36.724 | 21 |
| 138 | Se 58 | −0.0170 −0.0106 0.0000 | 6.75 | 33.190 | 21 |
| 139 | Se 61 | −0.0084 0.0082 −0.0162 | 6.79 | 32.685 | 21 |
| 140 | Se 61 | −0.0129 0.0044 0.0146 | 7.46 | 37.212 | 21 |
| 141 | Se 61 | −0.0170 −0.0106 0.0000 | 6.40 | 32.443 | 21 |
| 142 | Se 64 | −0.0084 0.0082 −0.0162 | 10.81 | 53.032 | 21 |
| 143 | Se 64 | −0.0129 0.0044 0.0146 | 12.31 | 60.353 | 21 |
| 144 | Se 64 | −0.0170 −0.0106 0.0000 | 11.92 | 57.127 | 23 |
| 145 | Ta 67 | −0.0084 0.0082 −0.0162 | 5.63 | 32.482 | 21 |
| 146 | Ta 67 | −0.0129 0.0044 0.0146 | 6.78 | 32.471 | 21 |
| 147 | Ta 67 | −0.0170 −0.0106 0.0000 | 5.69 | 31.125 | 23 |
| 148 | Ta 70 | −0.0084 0.0082 −0.0162 | 6.48 | 31.111 | 21 |
| 149 | Ta 70 | −0.0129 0.0044 0.0146 | 5.83 | 30.762 | 21 |
| 150 | Ta 70 | −0.0170 −0.0106 0.0000 | 6.07 | 31.426 | 22 |
| 151 | Ta 73 | −0.0084 0.0082 −0.0162 | 6.06 | 29.422 | 24 |
| 152 | Ta 73 | −0.0129 0.0044 0.0146 | 6.17 | 32.311 | 21 |
| 153 | Ta 73 | −0.0170 −0.0106 0.0000 | 7.38 | 34.692 | 23 |
| 154 | Ta 76 | −0.0084 0.0082 −0.0162 | 6.01 | 31.180 | 21 |
| 155 | Ta 76 | −0.0129 0.0044 0.0146 | 7.54 | 35.356 | 21 |
| 156 | Ta 76 | −0.0170 −0.0106 0.0000 | 6.74 | 34.611 | 23 |

## The run that the report quotes

```
DAV:  15    -0.121673941988E+04    0.47279E-01   -0.11081E-01  2040   0.107E+00    0.121E+00
DAV:  16    -0.121674169303E+04   -0.22731E-02   -0.89938E-03  2088   0.411E-01    0.121E+00
DAV:  17    -0.121673527458E+04    0.64184E-02   -0.19985E-02  2160   0.534E-01    0.426E-01
DAV:  18    -0.121673542856E+04   -0.15398E-03   -0.20910E-03  2184   0.143E-01    0.145E-01
DAV:  19    -0.121673544141E+04   -0.12850E-04   -0.21338E-04  2128   0.502E-02    0.111E-01
DAV:  20    -0.121673544403E+04   -0.26170E-05   -0.43784E-05  2016   0.279E-02    0.448E-02
DAV:  21    -0.121673544445E+04   -0.42162E-06   -0.17365E-05  1848   0.212E-02
   1 F= -.12167354E+04 E0= -.12167354E+04  d E =-.142673E-17  mag=     5.9999
```

```
  FREE ENERGIE OF THE ION-ELECTRON SYSTEM (eV)
  ---------------------------------------------------
  free  energy   TOTEN  =     -1216.73544445 eV

  energy  without entropy=    -1216.73544445  energy(sigma->0) =    -1216.73544445
 POSITION                                       TOTAL-FORCE (eV/Angst)
 -----------------------------------------------------------------------------------
      9.07885     -1.43271     -6.41911        -0.003865      0.007327     -0.006891
      9.24169      0.94169      1.45032        -0.002585      0.008219     -0.005723
     16.33401      0.95072      1.44380        -0.003889      0.007520     -0.006748
      6.74718      1.23804      0.78004         0.040284      0.010458      0.002869
     13.83950      1.24707      0.77352         0.040359      0.008205      0.001272
     10.68003     -5.13041      0.78582         0.040796      0.008094      0.002021
      4.14617     -0.09614     -0.07637         0.007067      0.003054     -0.012433
     11.23849     -0.08711     -0.08289         0.007724      0.003786     -0.012815
     18.33081     -0.07809     -0.08941         0.007027      0.003314     -0.012510
      3.34095     -0.91120     -2.58680        -0.001734      0.005653      0.000815
     10.43327     -0.90218     -2.59332         0.000097      0.004110      0.001268
     10.59611      1.47223      5.27611        -0.003007      0.005241      0.001330
     16.23804     -1.71135      0.97363         0.035227      0.027872      0.016123
     12.30519      4.65710      0.96785         0.034160      0.028131      0.016725
      9.14572     -1.72037      0.98015         0.035085      0.027673      0.016457
      9.16585      1.09414     -3.52723        -0.002328      0.022189     -0.015204
     16.25817      1.10317     -3.53376        -0.003688      0.020002     -0.016435
      6.16922     -2.90894      4.35449        -0.003759      0.022669     -0.017146
      8.59146      0.23227     -1.09404        -0.023879     -0.023558     -0.002486
     15.68378      0.24130     -1.10056        -0.024973     -0.024035     -0.002891
      5.59482     -3.77081      6.78769        -0.025310     -0.023312     -0.001321
     12.89178      0.26240     -2.27425         0.005875     -0.002168      0.024649
     13.05462      2.63681      5.59518         0.006465     -0.006379      0.024933
      5.79946      0.25338     -2.26773         0.006820     -0.005972      0.023902
      5.58924     -2.51776     -2.94339         0.021288     -0.000644      0.011499
     12.68156     -2.50873     -2.94991         0.021013      0.001463      0.013696
     12.84440     -0.13433      4.91952         0.025365      0.000756      0.015959
      9.67887      4.94941     -0.37384        -0.010331     -0.017193      0.009429
      6.51940     -1.42807     -0.36154        -0.012051     -0.013059      0.011423
     13.61172     -1.41904     -0.36806        -0.011840     -0.013288      0.010421
     14.51528      4.26798     -5.27087        -0.011191     -0.009588     -0.006878
      4.42633      0.25588      2.61738        -0.011465     -0.008737     -0.006746
     11.51865      0.26491      2.61086        -0.011289     -0.007436     -0.008584
     10.56579      2.50146     -1.51049        -1.294625     -0.941892      0.237687
      7.38935     -3.88659     -1.49817        -0.011444     -0.010051     -0.002781
      7.55219     -1.51219      6.37126        -0.010836     -0.010739     -0.003582
     12.90868      0.21245     -4.84438        -0.007770     -0.002718      0.014940
     13.07152      2.58685      3.02505        -0.004531     -0.003858      0.011355
      9.91205     -3.79063      3.03735        -0.003799     -0.004093      0.010516
     11.22663      0.00189     -6.89172        -0.030995     -0.006280      0.019021
     11.38947      2.37630      0.97771        -0.027252     -0.003631      0.015383
      8.23000     -4.00118      0.99001        -0.030987     -0.007302      0.018022
     13.72164      2.34884     -3.51307         0.004852     -0.011999      0.004076
      3.63269     -1.66326      4.37518         0.007371     -0.009736      0.005255
     10.72501     -1.65424      4.36866         0.007211     -0.008829      0.004857
     11.51501      3.19259     -1.69732         1.280516      0.932038     -0.244787
      8.35554     -3.18489     -1.68502         0.016601      0.003592     -0.002683
      8.51838     -0.81049      6.18441         0.016548      0.003737     -0.002589
     14.25510      3.56960     -0.62762         0.005338      0.012141      0.008825
     11.09563     -2.80788     -0.61532         0.003879      0.012840      0.006908
      7.16278      3.56057     -0.62110         0.002424      0.013036      0.008344
     14.06948     -0.91807      2.41813        -0.003523     -0.012102     -0.026871
     17.06611      3.08500     -5.46360        -0.005072     -0.012847     -0.026973
      6.97716     -0.92710      2.42465        -0.004756     -0.012553     -0.026649
     14.77076      1.59491     -5.92604        -0.007415     -0.011887      0.020124
      4.68181     -2.41719      1.96221        -0.007882     -0.011356      0.020098
     11.77413     -2.40816      1.95569        -0.007310     -0.011532      0.019365
     12.43177      1.24089     -3.59173        -0.005957      0.019714     -0.030855
     12.59461      3.61529      4.27770        -0.014896      0.023811     -0.025204
      9.43513     -2.76219      4.29000        -0.015303      0.023166     -0.024787
      8.82351     -0.36186     -2.64623         0.002233     -0.015449      0.005341
     15.91583     -0.35284     -2.65275         0.003369     -0.019722      0.003554
      5.82688     -4.36494      5.23550         0.003834     -0.021521      0.003045
      3.77838      0.82648      1.20851         0.021115      0.013960     -0.000592
     10.87070      0.83551      1.20199         0.016974      0.009056     -0.001552
     17.96302      0.84453      1.19547         0.021162      0.015391     -0.000000
     13.29954      0.74556     -6.79342        -0.028749     -0.008199     -0.044837
     13.46238      3.11996      1.07601        -0.025500     -0.004578     -0.039247
     10.30291     -3.25751      1.08831        -0.030105     -0.007013     -0.039603
     14.81082     -0.41205      0.70077        -0.006240     -0.005867      0.015025
      0.62617     -0.43010      0.71382        -0.003445     -0.001969      0.016735
      7.71849     -0.42108      0.70730        -0.005720     -0.005815      0.012130
     15.49507      2.63632     -4.48729         0.007024      0.030051      0.021611
      5.40612     -1.37578      3.40096         0.008567      0.027355      0.020145
     12.49844     -1.36676      3.39444         0.007540      0.024937      0.024033
      4.97422     -1.47949     -1.52878        -0.002649     -0.015589     -0.023268
     12.06654     -1.47047     -1.53530        -0.003605     -0.019152     -0.023850
     12.22938      0.90393      6.33413        -0.003661     -0.016915     -0.025665
 -----------------------------------------------------------------------------------
    total drift:                               -0.012859      0.007073     -0.006013
```

## Frequencies at the wave vectors that the supercell holds, in THz

(0.333, −0.333, 0.333): 1.44 1.58 1.79 1.90 2.08 2.38 2.64 2.79 3.31 3.44 3.62 3.69 3.91 4.08 4.17 4.35 4.58 4.73 4.84 5.10 5.17 5.29 5.58 5.74 5.91 6.12 6.28 6.40 6.61 6.81 6.99 7.42 7.64 7.84 8.10 8.27 8.71 8.84 9.10 9.19 9.45 9.73 9.86 10.15 10.42 10.82 10.91 11.34 11.64 11.97 12.39 12.89 12.97 13.18 13.67 13.88 14.12 14.58 14.80 14.95 18.15 18.53 19.02 19.63 20.72 21.90 22.14 24.12 24.36 25.35 26.20 26.48 27.24 28.56 28.84 29.62 29.88 47.94
